# The insertion of one atom for S1: Cr2Se2O7

Its self-consistent runs, the preliminary ones and those for corrections included. Energies and band edges depend on the cutoff and k-points, and different programs and functionals share no zero
| Program | Functional | Cutoff (eV) | Cell | Å³/atom | k-points | Energy (eV) | Pressure (GPa) | Largest force (eV/Å) |
| --- | --- | --- | --- | --- | --- | --- | --- | --- |
| VASP | r2scan+rvv10 (spin) | 600 | Cr4Se4O14Li1 | 12.190 | 7 | −242.62665 | 1.861 | 0.7988 |
| VASP | r2scan+rvv10 (spin) | 600 | Cr4Se4O14Li1 | 12.190 | 7 | −242.62665 | 1.857 | 0.8017 |
| VASP | r2scan+rvv10 (spin) | 600 | Cr4Se4O14Li1 | 12.336 | 7 | −242.73624 | −0.023 | 0.0322 |
| VASP | r2scan+rvv10 (spin) | 600 | Cr4Se4O14Li1 | 12.039 | 7 | −242.65979 | 1.146 | 0.7402 |
| VASP | r2scan+rvv10 (spin) | 600 | Cr4Se4O14Li1 | 12.039 | 7 | −242.65978 | 1.142 | 0.7410 |
| VASP | r2scan+rvv10 (spin) | 600 | Cr4Se4O14Li1 | 12.211 | 7 | −242.79255 | −0.082 | 0.0340 |
| VASP | r2scan+rvv10 (spin) | 600 | Cr4Se4O14Li1 | 12.197 | 7 | −242.79149 | 0.008 | 0.0289 |
| VASP | r2scan+rvv10 (spin) | 600 | Cr4Se4O14Li1 | 12.187 | 7 | −242.79130 | −0.012 | 0.0244 |
| VASP | r2scan+rvv10 (spin) | 600 | Cr4Se4O14Li1 | 12.205 | 7 | −242.79155 | 0.026 | 0.0166 |
| VASP | r2scan+rvv10 (spin) | 600 | Cr4Se4O14Li1 | 12.205 | 23 | −242.79749 | −0.002 | 0.0596 |
| VASP | r2scan+rvv10 (spin) | 600 | Cr4Se4O14 | 12.514 | 7 | −237.47382 | −0.010 | 0.0115 |
| VASP | r2scan+rvv10 (spin) | 600 | Cr4Se4O14 | 12.514 | 23 | −237.47381 | −0.009 | 0.0107 |
| VASP | r2scan+rvv10 (spin) | 600 | Cr4Se4O14 | 12.504 | 7 | −237.47395 | 0.023 | 0.0200 |
| VASP | r2scan+rvv10 (spin) | 600 | Cr4Se4O14 | 12.504 | 23 | −237.47384 | 0.063 | 0.0204 |
